# Tests for magnetic moments: Nb5Ag3Cl28

The nominal charges in Nb5Ag3Cl28 are Nb +5, Ag +1 and Cl -1.

Our DFT code, spin-polarised r²SCAN, polymorph S3, seeded moments: parallel (some lines and columns)
Crystal: 36 atoms, lattice volume = 923.632 Å³
Starting moments: Σ|m| = 36 μB on 36 of 36 sites
SCF iter   1: F=-76003.017946 eV  dr2=2.68e1  M=0.000 μB ∫|m|=3.398 μB
SCF iter   2: F=-76012.154697 eV  dr2=1.04e1  M=0.000 μB ∫|m|=2.465 μB
SCF iter  10: F=-76017.440850 eV  dr2=8.13e-5  M=0.000 μB ∫|m|=0.151 μB
SCF iter  18: F=-76017.441300 eV  dr2=1.26e-10  M=0.000 μB ∫|m|=0.000 μB
SCF converged after 18 iterations
Magnetization: 0.0000 μB (159.0000 up, 159.0000 down)
Absolute magnetization: 0.0001 μB (∫|ρ↑−ρ↓|, with the PAW one-centre terms)
E sigma→0 (E₀):  -76017.441300 eV

Our DFT code, spin-polarised r²SCAN, polymorph S3, seeded moments: opposed 1 (some lines and columns)
Crystal: 36 atoms, lattice volume = 923.632 Å³
Starting moments: Σ|m| = 36 μB on 36 of 36 sites
SCF iter   1: F=-76002.222304 eV  dr2=2.67e1  M=0.000 μB ∫|m|=5.607 μB
SCF iter   2: F=-76011.732883 eV  dr2=1.03e1  M=0.000 μB ∫|m|=4.519 μB
SCF iter  10: F=-76017.440132 eV  dr2=5.96e-5  M=0.000 μB ∫|m|=0.197 μB
SCF iter  19: F=-76017.441300 eV  dr2=6.38e-11  M=0.000 μB ∫|m|=0.000 μB
SCF converged after 19 iterations
Magnetization: 0.0000 μB (159.0000 up, 159.0000 down)
Absolute magnetization: 0.0001 μB (∫|ρ↑−ρ↓|, with the PAW one-centre terms)
E sigma→0 (E₀):  -76017.441300 eV

Our DFT code, spin-polarised r²SCAN, polymorph S3, seeded moments: opposed 2 (some lines and columns)
Crystal: 36 atoms, lattice volume = 923.632 Å³
Starting moments: Σ|m| = 36 μB on 36 of 36 sites
SCF iter   1: F=-76002.382099 eV  dr2=2.66e1  M=0.000 μB ∫|m|=5.226 μB
SCF iter   2: F=-76011.769016 eV  dr2=1.03e1  M=0.000 μB ∫|m|=4.195 μB
SCF iter  10: F=-76017.440399 eV  dr2=7.69e-5  M=0.000 μB ∫|m|=0.166 μB
SCF iter  19: F=-76017.441300 eV  dr2=5.90e-11  M=0.000 μB ∫|m|=0.000 μB
SCF converged after 19 iterations
Magnetization: 0.0000 μB (159.0000 up, 159.0000 down)
Absolute magnetization: 0.0001 μB (∫|ρ↑−ρ↓|, with the PAW one-centre terms)
E sigma→0 (E₀):  -76017.441300 eV

Our DFT code, spin-polarised r²SCAN, polymorph S12 (state S11), seeded moments: parallel (some lines and columns)
Crystal: 36 atoms, lattice volume = 935.170 Å³
Starting moments: Σ|m| = 36 μB on 36 of 36 sites
SCF iter   1: F=-76004.378801 eV  dr2=2.49e1  M=0.000 μB ∫|m|=3.396 μB
SCF iter   2: F=-76012.587564 eV  dr2=9.73e0  M=0.000 μB ∫|m|=2.468 μB
SCF iter  10: F=-76017.353991 eV  dr2=7.85e-5  M=0.000 μB ∫|m|=0.145 μB
SCF iter  18: F=-76017.354404 eV  dr2=1.34e-10  M=0.000 μB ∫|m|=0.000 μB
SCF converged after 18 iterations
Magnetization: 0.0000 μB (159.0000 up, 159.0000 down)
Absolute magnetization: 0.0001 μB (∫|ρ↑−ρ↓|, with the PAW one-centre terms)
E sigma→0 (E₀):  -76017.354404 eV

Our DFT code, spin-polarised r²SCAN, polymorph S12 (state S11), seeded moments: opposed 1 (some lines and columns)
Crystal: 36 atoms, lattice volume = 935.170 Å³
Starting moments: Σ|m| = 36 μB on 36 of 36 sites
SCF iter   1: F=-76003.853272 eV  dr2=2.45e1  M=0.000 μB ∫|m|=5.856 μB
SCF iter   2: F=-76012.178242 eV  dr2=9.65e0  M=0.000 μB ∫|m|=4.802 μB
SCF iter  10: F=-76017.353298 eV  dr2=1.00e-4  M=0.000 μB ∫|m|=0.198 μB
SCF iter  19: F=-76017.354404 eV  dr2=6.42e-11  M=0.000 μB ∫|m|=0.000 μB
SCF converged after 19 iterations
Magnetization: 0.0000 μB (159.0000 up, 159.0000 down)
Absolute magnetization: 0.0001 μB (∫|ρ↑−ρ↓|, with the PAW one-centre terms)
E sigma→0 (E₀):  -76017.354404 eV

Our DFT code, spin-polarised r²SCAN, polymorph S12 (state S11), seeded moments: opposed 2 (some lines and columns)
Crystal: 36 atoms, lattice volume = 935.170 Å³
Starting moments: Σ|m| = 36 μB on 36 of 36 sites
SCF iter   1: F=-76003.687520 eV  dr2=2.48e1  M=0.000 μB ∫|m|=5.136 μB
SCF iter   2: F=-76012.201474 eV  dr2=9.68e0  M=0.000 μB ∫|m|=4.093 μB
SCF iter  10: F=-76017.353627 eV  dr2=7.64e-5  M=0.000 μB ∫|m|=0.151 μB
SCF iter  19: F=-76017.354404 eV  dr2=5.44e-11  M=0.000 μB ∫|m|=0.000 μB
SCF converged after 19 iterations
Magnetization: 0.0000 μB (159.0000 up, 159.0000 down)
Absolute magnetization: 0.0000 μB (∫|ρ↑−ρ↓|, with the PAW one-centre terms)
E sigma→0 (E₀):  -76017.354404 eV

Our DFT code, spin-polarised r²SCAN, polymorph S13, seeded moments: parallel (some lines and columns)
Crystal: 36 atoms, lattice volume = 929.216 Å³
Starting moments: Σ|m| = 36 μB on 36 of 36 sites
SCF iter   1: F=-76006.318540 eV  dr2=2.22e1  M=0.000 μB ∫|m|=3.377 μB
SCF iter   2: F=-76013.508372 eV  dr2=8.46e0  M=0.000 μB ∫|m|=2.436 μB
SCF iter  10: F=-76017.346191 eV  dr2=9.74e-5  M=0.000 μB ∫|m|=0.169 μB
SCF iter  18: F=-76017.346760 eV  dr2=1.05e-10  M=0.000 μB ∫|m|=0.000 μB
SCF converged after 18 iterations
Magnetization: 0.0000 μB (159.0000 up, 159.0000 down)
Absolute magnetization: 0.0001 μB (∫|ρ↑−ρ↓|, with the PAW one-centre terms)
E sigma→0 (E₀):  -76017.346760 eV

Our DFT code, spin-polarised r²SCAN, polymorph S13, seeded moments: opposed 1 (some lines and columns)
Crystal: 36 atoms, lattice volume = 929.216 Å³
Starting moments: Σ|m| = 36 μB on 36 of 36 sites
SCF iter   1: F=-76005.755109 eV  dr2=2.18e1  M=0.000 μB ∫|m|=5.497 μB
SCF iter   2: F=-76013.045320 eV  dr2=8.43e0  M=0.000 μB ∫|m|=4.484 μB
SCF iter  10: F=-76017.345823 eV  dr2=8.65e-5  M=0.000 μB ∫|m|=0.175 μB
SCF iter  19: F=-76017.346760 eV  dr2=2.74e-11  M=0.000 μB ∫|m|=0.000 μB
SCF converged after 19 iterations
Magnetization: 0.0000 μB (159.0000 up, 159.0000 down)
Absolute magnetization: 0.0000 μB (∫|ρ↑−ρ↓|, with the PAW one-centre terms)
E sigma→0 (E₀):  -76017.346760 eV

Our DFT code, spin-polarised r²SCAN, polymorph S13, seeded moments: opposed 2 (some lines and columns)
Crystal: 36 atoms, lattice volume = 929.216 Å³
Starting moments: Σ|m| = 36 μB on 36 of 36 sites
SCF iter   1: F=-76005.852832 eV  dr2=2.18e1  M=0.000 μB ∫|m|=5.502 μB
SCF iter   2: F=-76013.129086 eV  dr2=8.39e0  M=0.000 μB ∫|m|=4.470 μB
SCF iter  10: F=-76017.345489 eV  dr2=5.83e-5  M=0.000 μB ∫|m|=0.207 μB
SCF iter  19: F=-76017.346760 eV  dr2=3.66e-11  M=0.000 μB ∫|m|=0.000 μB
SCF converged after 19 iterations
Magnetization: 0.0000 μB (159.0000 up, 159.0000 down)
Absolute magnetization: 0.0001 μB (∫|ρ↑−ρ↓|, with the PAW one-centre terms)
E sigma→0 (E₀):  -76017.346760 eV

Our DFT code, spin-polarised r²SCAN, polymorph S19 (state S22), seeded moments: parallel (some lines and columns)
Crystal: 36 atoms, lattice volume = 934.318 Å³
Starting moments: Σ|m| = 36 μB on 36 of 36 sites
SCF iter   1: F=-76003.149143 eV  dr2=2.63e1  M=0.000 μB ∫|m|=3.416 μB
SCF iter   2: F=-76012.400331 eV  dr2=9.90e0  M=0.000 μB ∫|m|=2.477 μB
SCF iter  10: F=-76017.328321 eV  dr2=7.89e-5  M=0.000 μB ∫|m|=0.134 μB
SCF iter  18: F=-76017.328680 eV  dr2=1.65e-10  M=0.000 μB ∫|m|=0.000 μB
SCF converged after 18 iterations
Magnetization: 0.0000 μB (159.0000 up, 159.0000 down)
Absolute magnetization: 0.0001 μB (∫|ρ↑−ρ↓|, with the PAW one-centre terms)
E sigma→0 (E₀):  -76017.328680 eV

Our DFT code, spin-polarised r²SCAN, polymorph S19 (state S22), seeded moments: opposed 1 (some lines and columns)
Crystal: 36 atoms, lattice volume = 934.318 Å³
Starting moments: Σ|m| = 36 μB on 36 of 36 sites
SCF iter   1: F=-76002.399652 eV  dr2=2.61e1  M=0.000 μB ∫|m|=5.685 μB
SCF iter   2: F=-76012.011852 eV  dr2=9.80e0  M=0.000 μB ∫|m|=4.598 μB
SCF iter  10: F=-76017.327593 eV  dr2=7.30e-5  M=0.000 μB ∫|m|=0.196 μB
SCF iter  19: F=-76017.328680 eV  dr2=7.60e-11  M=0.000 μB ∫|m|=0.000 μB
SCF converged after 19 iterations
Magnetization: 0.0000 μB (159.0000 up, 159.0000 down)
Absolute magnetization: 0.0001 μB (∫|ρ↑−ρ↓|, with the PAW one-centre terms)
E sigma→0 (E₀):  -76017.328680 eV

Our DFT code, spin-polarised r²SCAN, polymorph S19 (state S22), seeded moments: opposed 2 (some lines and columns)
Crystal: 36 atoms, lattice volume = 934.318 Å³
Starting moments: Σ|m| = 36 μB on 36 of 36 sites
SCF iter   1: F=-76002.674376 eV  dr2=2.59e1  M=0.000 μB ∫|m|=4.982 μB
SCF iter   2: F=-76012.088406 eV  dr2=9.81e0  M=0.000 μB ∫|m|=4.009 μB
SCF iter  10: F=-76017.327846 eV  dr2=8.51e-5  M=0.000 μB ∫|m|=0.157 μB
SCF iter  19: F=-76017.328680 eV  dr2=1.02e-10  M=0.000 μB ∫|m|=0.000 μB
SCF converged after 19 iterations
Magnetization: 0.0000 μB (159.0000 up, 159.0000 down)
Absolute magnetization: 0.0000 μB (∫|ρ↑−ρ↓|, with the PAW one-centre terms)
E sigma→0 (E₀):  -76017.328680 eV

Our DFT code, spin-polarised r²SCAN, polymorph S27, seeded moments: parallel (some lines and columns)
Crystal: 36 atoms, lattice volume = 936.620 Å³
Starting moments: Σ|m| = 36 μB on 36 of 36 sites
SCF iter   1: F=-76002.971478 eV  dr2=2.64e1  M=0.003 μB ∫|m|=3.405 μB
SCF iter   2: F=-76012.357604 eV  dr2=9.92e0  M=0.000 μB ∫|m|=2.471 μB
SCF iter  10: F=-76017.328882 eV  dr2=9.72e-5  M=0.000 μB ∫|m|=0.146 μB
SCF iter  18: F=-76017.329310 eV  dr2=2.64e-10  M=0.000 μB ∫|m|=0.000 μB
SCF converged after 18 iterations
Magnetization: 0.0000 μB (159.0000 up, 159.0000 down)
Absolute magnetization: 0.0001 μB (∫|ρ↑−ρ↓|, with the PAW one-centre terms)
E sigma→0 (E₀):  -76017.329310 eV

Our DFT code, spin-polarised r²SCAN, polymorph S27, seeded moments: opposed 1 (some lines and columns)
Crystal: 36 atoms, lattice volume = 936.620 Å³
Starting moments: Σ|m| = 36 μB on 36 of 36 sites
SCF iter   1: F=-76002.221244 eV  dr2=2.63e1  M=0.000 μB ∫|m|=5.674 μB
SCF iter   2: F=-76011.969472 eV  dr2=9.82e0  M=0.000 μB ∫|m|=4.581 μB
SCF iter  10: F=-76017.328133 eV  dr2=7.35e-5  M=0.000 μB ∫|m|=0.204 μB
SCF iter  19: F=-76017.329310 eV  dr2=1.57e-10  M=0.000 μB ∫|m|=0.000 μB
SCF converged after 19 iterations
Magnetization: 0.0000 μB (159.0000 up, 159.0000 down)
Absolute magnetization: 0.0001 μB (∫|ρ↑−ρ↓|, with the PAW one-centre terms)
E sigma→0 (E₀):  -76017.329310 eV

Our DFT code, spin-polarised r²SCAN, polymorph S27, seeded moments: opposed 2 (some lines and columns)
Crystal: 36 atoms, lattice volume = 936.620 Å³
Starting moments: Σ|m| = 36 μB on 36 of 36 sites
SCF iter   1: F=-76002.392193 eV  dr2=2.62e1  M=0.000 μB ∫|m|=5.185 μB
SCF iter   2: F=-76011.987663 eV  dr2=9.86e0  M=0.000 μB ∫|m|=4.171 μB
SCF iter  10: F=-76017.328366 eV  dr2=9.32e-5  M=0.000 μB ∫|m|=0.169 μB
SCF iter  19: F=-76017.329310 eV  dr2=1.41e-10  M=0.000 μB ∫|m|=0.000 μB
SCF converged after 19 iterations
Magnetization: 0.0000 μB (159.0000 up, 159.0000 down)
Absolute magnetization: 0.0000 μB (∫|ρ↑−ρ↓|, with the PAW one-centre terms)
E sigma→0 (E₀):  -76017.329310 eV

Our DFT code, spin-polarised r²SCAN, polymorph S4, seeded moments: parallel (some lines and columns)
Crystal: 36 atoms, lattice volume = 915.677 Å³
Starting moments: Σ|m| = 36 μB on 36 of 36 sites
SCF iter   1: F=-76002.136055 eV  dr2=2.77e1  M=0.000 μB ∫|m|=3.396 μB
SCF iter   2: F=-76011.829051 eV  dr2=1.07e1  M=0.000 μB ∫|m|=2.445 μB
SCF iter  10: F=-76017.373980 eV  dr2=8.08e-5  M=0.000 μB ∫|m|=0.149 μB
SCF iter  18: F=-76017.374420 eV  dr2=1.45e-10  M=0.000 μB ∫|m|=0.000 μB
SCF converged after 18 iterations
Magnetization: 0.0000 μB (159.0000 up, 159.0000 down)
Absolute magnetization: 0.0001 μB (∫|ρ↑−ρ↓|, with the PAW one-centre terms)
E sigma→0 (E₀):  -76017.374420 eV

Our DFT code, spin-polarised r²SCAN, polymorph S4, seeded moments: opposed 1 (some lines and columns)
Crystal: 36 atoms, lattice volume = 915.677 Å³
Starting moments: Σ|m| = 36 μB on 36 of 36 sites
SCF iter   1: F=-76001.414738 eV  dr2=2.75e1  M=0.000 μB ∫|m|=5.869 μB
SCF iter   2: F=-76011.404025 eV  dr2=1.06e1  M=0.000 μB ∫|m|=4.763 μB
SCF iter  10: F=-76017.373307 eV  dr2=8.47e-5  M=0.000 μB ∫|m|=0.198 μB
SCF iter  19: F=-76017.374420 eV  dr2=8.19e-11  M=0.000 μB ∫|m|=0.000 μB
SCF converged after 19 iterations
Magnetization: 0.0000 μB (159.0000 up, 159.0000 down)
Absolute magnetization: 0.0001 μB (∫|ρ↑−ρ↓|, with the PAW one-centre terms)
E sigma→0 (E₀):  -76017.374420 eV

Our DFT code, spin-polarised r²SCAN, polymorph S4, seeded moments: opposed 2 (some lines and columns)
Crystal: 36 atoms, lattice volume = 915.677 Å³
Starting moments: Σ|m| = 36 μB on 36 of 36 sites
SCF iter   1: F=-76001.280835 eV  dr2=2.77e1  M=0.000 μB ∫|m|=5.488 μB
SCF iter   2: F=-76011.456809 eV  dr2=1.06e1  M=0.000 μB ∫|m|=4.361 μB
SCF iter  10: F=-76017.373217 eV  dr2=6.36e-5  M=0.000 μB ∫|m|=0.200 μB
SCF iter  19: F=-76017.374420 eV  dr2=7.37e-11  M=0.000 μB ∫|m|=0.000 μB
SCF converged after 19 iterations
Magnetization: 0.0000 μB (159.0000 up, 159.0000 down)
Absolute magnetization: 0.0001 μB (∫|ρ↑−ρ↓|, with the PAW one-centre terms)
E sigma→0 (E₀):  -76017.374420 eV

Our DFT code, spin-polarised r²SCAN, polymorph S5, seeded moments: parallel (some lines and columns)
Crystal: 36 atoms, lattice volume = 918.660 Å³
Starting moments: Σ|m| = 36 μB on 36 of 36 sites
SCF iter   1: F=-76001.768814 eV  dr2=2.80e1  M=0.002 μB ∫|m|=3.405 μB
SCF iter   2: F=-76012.010110 eV  dr2=1.04e1  M=0.000 μB ∫|m|=2.455 μB
SCF iter  10: F=-76017.395633 eV  dr2=7.75e-5  M=0.000 μB ∫|m|=0.140 μB
SCF iter  18: F=-76017.396022 eV  dr2=1.41e-10  M=0.000 μB ∫|m|=0.000 μB
SCF converged after 18 iterations
Magnetization: 0.0000 μB (159.0000 up, 159.0000 down)
Absolute magnetization: 0.0000 μB (∫|ρ↑−ρ↓|, with the PAW one-centre terms)
E sigma→0 (E₀):  -76017.396022 eV

Our DFT code, spin-polarised r²SCAN, polymorph S5, seeded moments: opposed 1 (some lines and columns)
Crystal: 36 atoms, lattice volume = 918.660 Å³
Starting moments: Σ|m| = 36 μB on 36 of 36 sites
SCF iter   1: F=-76000.817050 eV  dr2=2.80e1  M=0.000 μB ∫|m|=5.835 μB
SCF iter   2: F=-76011.576331 eV  dr2=1.04e1  M=0.000 μB ∫|m|=4.678 μB
SCF iter  10: F=-76017.394585 eV  dr2=7.02e-5  M=0.000 μB ∫|m|=0.225 μB
SCF iter  19: F=-76017.396022 eV  dr2=5.54e-11  M=0.000 μB ∫|m|=0.000 μB
SCF converged after 19 iterations
Magnetization: 0.0000 μB (159.0000 up, 159.0000 down)
Absolute magnetization: 0.0000 μB (∫|ρ↑−ρ↓|, with the PAW one-centre terms)
E sigma→0 (E₀):  -76017.396022 eV

Our DFT code, spin-polarised r²SCAN, polymorph S5, seeded moments: opposed 2 (some lines and columns)
Crystal: 36 atoms, lattice volume = 918.660 Å³
Starting moments: Σ|m| = 36 μB on 36 of 36 sites
SCF iter   1: F=-76001.107074 eV  dr2=2.78e1  M=0.000 μB ∫|m|=5.331 μB
SCF iter   2: F=-76011.627724 eV  dr2=1.04e1  M=0.000 μB ∫|m|=4.281 μB
SCF iter  10: F=-76017.395128 eV  dr2=7.19e-5  M=0.000 μB ∫|m|=0.169 μB
SCF iter  19: F=-76017.396022 eV  dr2=7.49e-11  M=0.000 μB ∫|m|=0.000 μB
SCF converged after 19 iterations
Magnetization: 0.0000 μB (159.0000 up, 159.0000 down)
Absolute magnetization: 0.0001 μB (∫|ρ↑−ρ↓|, with the PAW one-centre terms)
E sigma→0 (E₀):  -76017.396022 eV

Our DFT code, spin-polarised r²SCAN, polymorph S7, seeded moments: parallel (some lines and columns)
Crystal: 36 atoms, lattice volume = 930.854 Å³
Starting moments: Σ|m| = 36 μB on 36 of 36 sites
SCF iter   1: F=-76003.934871 eV  dr2=2.52e1  M=0.000 μB ∫|m|=3.400 μB
SCF iter   2: F=-76012.706273 eV  dr2=9.53e0  M=0.000 μB ∫|m|=2.468 μB
SCF iter  10: F=-76017.377170 eV  dr2=6.55e-5  M=0.000 μB ∫|m|=0.131 μB
SCF iter  18: F=-76017.377512 eV  dr2=1.08e-10  M=0.000 μB ∫|m|=0.000 μB
SCF converged after 18 iterations
Magnetization: 0.0000 μB (159.0000 up, 159.0000 down)
Absolute magnetization: 0.0000 μB (∫|ρ↑−ρ↓|, with the PAW one-centre terms)
E sigma→0 (E₀):  -76017.377512 eV

Our DFT code, spin-polarised r²SCAN, polymorph S7, seeded moments: opposed 1 (some lines and columns)
Crystal: 36 atoms, lattice volume = 930.854 Å³
Starting moments: Σ|m| = 36 μB on 36 of 36 sites
SCF iter   1: F=-76003.361115 eV  dr2=2.49e1  M=0.000 μB ∫|m|=5.763 μB
SCF iter   2: F=-76012.286605 eV  dr2=9.45e0  M=0.000 μB ∫|m|=4.712 μB
SCF iter  10: F=-76017.376343 eV  dr2=7.06e-5  M=0.000 μB ∫|m|=0.203 μB
SCF iter  19: F=-76017.377512 eV  dr2=5.19e-11  M=0.000 μB ∫|m|=0.000 μB
SCF converged after 19 iterations
Magnetization: 0.0000 μB (159.0000 up, 159.0000 down)
Absolute magnetization: 0.0001 μB (∫|ρ↑−ρ↓|, with the PAW one-centre terms)
E sigma→0 (E₀):  -76017.377512 eV

Our DFT code, spin-polarised r²SCAN, polymorph S7, seeded moments: opposed 2 (some lines and columns)
Crystal: 36 atoms, lattice volume = 930.854 Å³
Starting moments: Σ|m| = 36 μB on 36 of 36 sites
SCF iter   1: F=-76003.206154 eV  dr2=2.52e1  M=0.000 μB ∫|m|=5.205 μB
SCF iter   2: F=-76012.353399 eV  dr2=9.45e0  M=0.000 μB ∫|m|=4.149 μB
SCF iter  10: F=-76017.376532 eV  dr2=6.94e-5  M=0.000 μB ∫|m|=0.174 μB
SCF iter  19: F=-76017.377512 eV  dr2=6.25e-11  M=0.000 μB ∫|m|=0.000 μB
SCF converged after 19 iterations
Magnetization: 0.0000 μB (159.0000 up, 159.0000 down)
Absolute magnetization: 0.0001 μB (∫|ρ↑−ρ↓|, with the PAW one-centre terms)
E sigma→0 (E₀):  -76017.377512 eV

Our DFT code, spin-polarised r²SCAN, polymorph S9, seeded moments: parallel (some lines and columns)
Crystal: 36 atoms, lattice volume = 920.450 Å³
Starting moments: Σ|m| = 36 μB on 36 of 36 sites
SCF iter   1: F=-76005.523341 eV  dr2=2.32e1  M=0.000 μB ∫|m|=3.372 μB
SCF iter   2: F=-76013.224892 eV  dr2=8.82e0  M=0.000 μB ∫|m|=2.453 μB
SCF iter  10: F=-76017.349884 eV  dr2=8.91e-5  M=0.000 μB ∫|m|=0.166 μB
SCF iter  18: F=-76017.350428 eV  dr2=1.17e-10  M=0.000 μB ∫|m|=0.000 μB
SCF converged after 18 iterations
Magnetization: 0.0000 μB (159.0000 up, 159.0000 down)
Absolute magnetization: 0.0001 μB (∫|ρ↑−ρ↓|, with the PAW one-centre terms)
E sigma→0 (E₀):  -76017.350428 eV

Our DFT code, spin-polarised r²SCAN, polymorph S9, seeded moments: opposed 1 (some lines and columns)
Crystal: 36 atoms, lattice volume = 920.450 Å³
Starting moments: Σ|m| = 36 μB on 36 of 36 sites
SCF iter   1: F=-76005.236040 eV  dr2=2.26e1  M=0.000 μB ∫|m|=5.424 μB
SCF iter   2: F=-76012.837857 eV  dr2=8.74e0  M=0.000 μB ∫|m|=4.478 μB
SCF iter  10: F=-76017.349188 eV  dr2=7.70e-5  M=0.000 μB ∫|m|=0.206 μB
SCF iter  19: F=-76017.350428 eV  dr2=5.70e-11  M=0.000 μB ∫|m|=0.000 μB
SCF converged after 19 iterations
Magnetization: 0.0000 μB (159.0000 up, 159.0000 down)
Absolute magnetization: 0.0000 μB (∫|ρ↑−ρ↓|, with the PAW one-centre terms)
E sigma→0 (E₀):  -76017.350428 eV

Our DFT code, spin-polarised r²SCAN, polymorph S9, seeded moments: opposed 2 (some lines and columns)
Crystal: 36 atoms, lattice volume = 920.450 Å³
Starting moments: Σ|m| = 36 μB on 36 of 36 sites
SCF iter   1: F=-76005.159129 eV  dr2=2.28e1  M=0.000 μB ∫|m|=4.793 μB
SCF iter   2: F=-76012.914125 eV  dr2=8.74e0  M=0.000 μB ∫|m|=3.869 μB
SCF iter  10: F=-76017.349500 eV  dr2=6.58e-5  M=0.000 μB ∫|m|=0.170 μB
SCF iter  19: F=-76017.350428 eV  dr2=4.24e-11  M=0.000 μB ∫|m|=0.000 μB
SCF converged after 19 iterations
Magnetization: 0.0000 μB (159.0000 up, 159.0000 down)
Absolute magnetization: 0.0000 μB (∫|ρ↑−ρ↓|, with the PAW one-centre terms)
E sigma→0 (E₀):  -76017.350428 eV
